# Tests for magnetic moments: Ag4B2OF8

The nominal charges in Ag4B2OF8 are Ag +1, B +3, O -2 and F -1.

Our DFT code, spin-polarised r²SCAN, polymorph S1, seeded moments: parallel (some lines and columns)
Crystal: 30 atoms, lattice volume = 374.550 Å³
Starting moments: Σ|m| = 30 μB on 30 of 30 sites
SCF iter   1: F=-75450.604951 eV  dr2=1.62e2  M=1.667 μB ∫|m|=4.692 μB
SCF iter   2: F=-75544.201475 eV  dr2=2.99e1  M=0.000 μB ∫|m|=2.684 μB
SCF iter  10: F=-75560.402711 eV  dr2=7.75e-5  M=0.000 μB ∫|m|=0.099 μB
SCF iter  19: F=-75560.403178 eV  dr2=8.95e-12  M=0.000 μB ∫|m|=0.000 μB
SCF converged after 19 iterations
Magnetization: 0.0000 μB (144.0000 up, 144.0000 down)
Absolute magnetization: 0.0000 μB (∫|ρ↑−ρ↓|, with the PAW one-centre terms)
E sigma→0 (E₀):  -75560.403178 eV

Our DFT code, spin-polarised r²SCAN, polymorph S1, seeded moments: opposed 1 (some lines and columns)
Crystal: 30 atoms, lattice volume = 374.550 Å³
Starting moments: Σ|m| = 30 μB on 30 of 30 sites
SCF iter   1: F=-75456.834373 eV  dr2=1.56e2  M=0.250 μB ∫|m|=5.657 μB
SCF iter   2: F=-75543.093033 eV  dr2=3.06e1  M=0.000 μB ∫|m|=3.781 μB
SCF iter  10: F=-75560.402511 eV  dr2=4.22e-5  M=0.000 μB ∫|m|=0.103 μB
SCF iter  18: F=-75560.403178 eV  dr2=5.87e-11  M=0.000 μB ∫|m|=0.000 μB
SCF converged after 18 iterations
Magnetization: 0.0000 μB (144.0000 up, 144.0000 down)
Absolute magnetization: 0.0000 μB (∫|ρ↑−ρ↓|, with the PAW one-centre terms)
E sigma→0 (E₀):  -75560.403178 eV

Our DFT code, spin-polarised r²SCAN, polymorph S1, seeded moments: opposed 2 (some lines and columns)
Crystal: 30 atoms, lattice volume = 374.550 Å³
Starting moments: Σ|m| = 30 μB on 30 of 30 sites
SCF iter   1: F=-75455.530434 eV  dr2=1.57e2  M=0.333 μB ∫|m|=5.505 μB
SCF iter   2: F=-75535.213388 eV  dr2=4.35e1  M=0.000 μB ∫|m|=3.651 μB
SCF iter  10: F=-75560.402465 eV  dr2=5.56e-5  M=0.000 μB ∫|m|=0.106 μB
SCF iter  19: F=-75560.403178 eV  dr2=2.64e-11  M=0.000 μB ∫|m|=0.000 μB
SCF converged after 19 iterations
Magnetization: 0.0000 μB (144.0000 up, 144.0000 down)
Absolute magnetization: 0.0000 μB (∫|ρ↑−ρ↓|, with the PAW one-centre terms)
E sigma→0 (E₀):  -75560.403178 eV

Our DFT code, spin-polarised r²SCAN, polymorph S189, seeded moments: parallel (some lines and columns)
Crystal: 60 atoms, lattice volume = 771.565 Å³
Starting moments: Σ|m| = 60 μB on 60 of 60 sites
SCF iter   1: F=-150712.584547 eV  dr2=5.61e2  M=8.000 μB ∫|m|=13.977 μB
SCF iter   2: F=-151072.709137 eV  dr2=8.60e1  M=0.000 μB ∫|m|=5.686 μB
SCF iter  10: F=-151119.701286 eV  dr2=5.55e-4  M=0.000 μB ∫|m|=0.219 μB
SCF iter  19: F=-151119.704074 eV  dr2=4.71e-11  M=0.000 μB ∫|m|=0.000 μB
SCF converged after 19 iterations
Magnetization: 0.0000 μB (288.0000 up, 288.0000 down)
Absolute magnetization: 0.0000 μB (∫|ρ↑−ρ↓|, with the PAW one-centre terms)
E sigma→0 (E₀):  -151119.704074 eV

Our DFT code, spin-polarised r²SCAN, polymorph S189, seeded moments: opposed 1 (some lines and columns)
Crystal: 60 atoms, lattice volume = 771.565 Å³
Starting moments: Σ|m| = 60 μB on 60 of 60 sites
SCF iter   1: F=-150700.321886 eV  dr2=5.73e2  M=-4.000 μB ∫|m|=15.942 μB
SCF iter   2: F=-151071.085076 eV  dr2=8.66e1  M=0.000 μB ∫|m|=7.400 μB
SCF iter  10: F=-151119.700775 eV  dr2=3.08e-4  M=0.000 μB ∫|m|=0.227 μB
SCF iter  18: F=-151119.704074 eV  dr2=1.92e-10  M=0.000 μB ∫|m|=0.000 μB
SCF converged after 18 iterations
Magnetization: 0.0000 μB (288.0000 up, 288.0000 down)
Absolute magnetization: 0.0001 μB (∫|ρ↑−ρ↓|, with the PAW one-centre terms)
E sigma→0 (E₀):  -151119.704074 eV

Our DFT code, spin-polarised r²SCAN, polymorph S189, seeded moments: opposed 2 (some lines and columns)
Crystal: 60 atoms, lattice volume = 771.565 Å³
Starting moments: Σ|m| = 60 μB on 60 of 60 sites
SCF iter   1: F=-150701.369986 eV  dr2=5.72e2  M=4.001 μB ∫|m|=15.406 μB
SCF iter   2: F=-151071.323195 eV  dr2=8.64e1  M=0.000 μB ∫|m|=7.154 μB
SCF iter  10: F=-151119.700681 eV  dr2=3.05e-4  M=0.000 μB ∫|m|=0.229 μB
SCF iter  19: F=-151119.704074 eV  dr2=4.10e-11  M=0.000 μB ∫|m|=0.000 μB
SCF converged after 19 iterations
Magnetization: 0.0000 μB (288.0000 up, 288.0000 down)
Absolute magnetization: 0.0000 μB (∫|ρ↑−ρ↓|, with the PAW one-centre terms)
E sigma→0 (E₀):  -151119.704074 eV

Our DFT code, spin-polarised r²SCAN, polymorph S15, seeded moments: parallel (some lines and columns)
Crystal: 30 atoms, lattice volume = 384.695 Å³
Starting moments: Σ|m| = 30 μB on 30 of 30 sites
SCF iter   1: F=-75454.704177 eV  dr2=1.58e2  M=1.436 μB ∫|m|=4.468 μB
SCF iter   2: F=-75531.551884 eV  dr2=5.01e1  M=0.000 μB ∫|m|=2.771 μB
SCF iter  10: F=-75560.205335 eV  dr2=1.38e-4  M=0.000 μB ∫|m|=0.101 μB
SCF iter  19: F=-75560.205272 eV  dr2=3.37e-11  M=0.000 μB ∫|m|=0.000 μB
SCF converged after 19 iterations
Magnetization: 0.0000 μB (144.0000 up, 144.0000 down)
Absolute magnetization: 0.0000 μB (∫|ρ↑−ρ↓|, with the PAW one-centre terms)
E sigma→0 (E₀):  -75560.205272 eV

Our DFT code, spin-polarised r²SCAN, polymorph S15, seeded moments: opposed 1 (some lines and columns)
Crystal: 30 atoms, lattice volume = 384.695 Å³
Starting moments: Σ|m| = 30 μB on 30 of 30 sites
SCF iter   1: F=-75459.238366 eV  dr2=1.53e2  M=-0.038 μB ∫|m|=5.476 μB
SCF iter   2: F=-75542.723260 eV  dr2=3.09e1  M=0.000 μB ∫|m|=3.644 μB
SCF iter  10: F=-75560.204727 eV  dr2=4.54e-5  M=0.000 μB ∫|m|=0.093 μB
SCF iter  18: F=-75560.205272 eV  dr2=3.33e-11  M=0.000 μB ∫|m|=0.000 μB
SCF converged after 18 iterations
Magnetization: 0.0000 μB (144.0000 up, 144.0000 down)
Absolute magnetization: 0.0000 μB (∫|ρ↑−ρ↓|, with the PAW one-centre terms)
E sigma→0 (E₀):  -75560.205272 eV

Our DFT code, spin-polarised r²SCAN, polymorph S15, seeded moments: opposed 2 (some lines and columns)
Crystal: 30 atoms, lattice volume = 384.695 Å³
Starting moments: Σ|m| = 30 μB on 30 of 30 sites
SCF iter   1: F=-75458.107250 eV  dr2=1.55e2  M=-0.333 μB ∫|m|=5.412 μB
SCF iter   2: F=-75542.870316 eV  dr2=3.08e1  M=0.000 μB ∫|m|=3.551 μB
SCF iter  10: F=-75560.204709 eV  dr2=5.38e-5  M=0.000 μB ∫|m|=0.090 μB
SCF iter  19: F=-75560.205272 eV  dr2=7.72e-12  M=0.000 μB ∫|m|=0.000 μB
SCF converged after 19 iterations
Magnetization: 0.0000 μB (144.0000 up, 144.0000 down)
Absolute magnetization: 0.0000 μB (∫|ρ↑−ρ↓|, with the PAW one-centre terms)
E sigma→0 (E₀):  -75560.205272 eV

Our DFT code, spin-polarised r²SCAN, polymorph S2, seeded moments: parallel (some lines and columns)
Crystal: 60 atoms, lattice volume = 754.671 Å³
Starting moments: Σ|m| = 60 μB on 60 of 60 sites
SCF iter   1: F=-150908.429334 eV  dr2=3.19e2  M=2.500 μB ∫|m|=9.079 μB
SCF iter   2: F=-151069.827857 eV  dr2=9.00e1  M=0.000 μB ∫|m|=5.498 μB
SCF iter  10: F=-151120.743232 eV  dr2=2.40e-4  M=0.000 μB ∫|m|=0.201 μB
SCF iter  19: F=-151120.744227 eV  dr2=4.03e-11  M=0.000 μB ∫|m|=0.000 μB
SCF converged after 19 iterations
Magnetization: 0.0000 μB (288.0000 up, 288.0000 down)
Absolute magnetization: 0.0000 μB (∫|ρ↑−ρ↓|, with the PAW one-centre terms)
E sigma→0 (E₀):  -151120.744227 eV

Our DFT code, spin-polarised r²SCAN, polymorph S2, seeded moments: opposed 1 (some lines and columns)
Crystal: 60 atoms, lattice volume = 754.671 Å³
Starting moments: Σ|m| = 60 μB on 60 of 60 sites
SCF iter   1: F=-150911.319584 eV  dr2=3.15e2  M=-0.373 μB ∫|m|=11.087 μB
SCF iter   2: F=-151085.670375 eV  dr2=6.22e1  M=0.000 μB ∫|m|=7.273 μB
SCF iter  10: F=-151120.743072 eV  dr2=1.33e-4  M=0.000 μB ∫|m|=0.183 μB
SCF iter  19: F=-151120.744227 eV  dr2=2.17e-11  M=0.000 μB ∫|m|=0.000 μB
SCF converged after 19 iterations
Magnetization: 0.0000 μB (288.0000 up, 288.0000 down)
Absolute magnetization: 0.0000 μB (∫|ρ↑−ρ↓|, with the PAW one-centre terms)
E sigma→0 (E₀):  -151120.744227 eV

Our DFT code, spin-polarised r²SCAN, polymorph S2, seeded moments: opposed 2 (some lines and columns)
Crystal: 60 atoms, lattice volume = 754.671 Å³
Starting moments: Σ|m| = 60 μB on 60 of 60 sites
SCF iter   1: F=-150912.923179 eV  dr2=3.13e2  M=-0.500 μB ∫|m|=10.770 μB
SCF iter   2: F=-151071.808413 eV  dr2=8.48e1  M=0.000 μB ∫|m|=7.188 μB
SCF iter  10: F=-151120.742910 eV  dr2=1.20e-4  M=0.000 μB ∫|m|=0.203 μB
SCF iter  19: F=-151120.744227 eV  dr2=4.73e-11  M=0.000 μB ∫|m|=0.000 μB
SCF converged after 19 iterations
Magnetization: 0.0000 μB (288.0000 up, 288.0000 down)
Absolute magnetization: 0.0000 μB (∫|ρ↑−ρ↓|, with the PAW one-centre terms)
E sigma→0 (E₀):  -151120.744227 eV

Our DFT code, spin-polarised r²SCAN, polymorph S3, seeded moments: parallel (some lines and columns)
Crystal: 60 atoms, lattice volume = 756.629 Å³
Starting moments: Σ|m| = 60 μB on 60 of 60 sites
SCF iter   1: F=-150902.424265 eV  dr2=3.24e2  M=3.319 μB ∫|m|=9.263 μB
SCF iter   2: F=-151087.547460 eV  dr2=6.11e1  M=0.000 μB ∫|m|=5.379 μB
SCF iter  10: F=-151120.716654 eV  dr2=1.43e-4  M=0.000 μB ∫|m|=0.192 μB
SCF iter  19: F=-151120.717539 eV  dr2=1.97e-11  M=0.000 μB ∫|m|=0.000 μB
SCF converged after 19 iterations
Magnetization: 0.0000 μB (288.0000 up, 288.0000 down)
Absolute magnetization: 0.0000 μB (∫|ρ↑−ρ↓|, with the PAW one-centre terms)
E sigma→0 (E₀):  -151120.717539 eV

Our DFT code, spin-polarised r²SCAN, polymorph S3, seeded moments: opposed 1 (some lines and columns)
Crystal: 60 atoms, lattice volume = 756.629 Å³
Starting moments: Σ|m| = 60 μB on 60 of 60 sites
SCF iter   1: F=-150915.346187 eV  dr2=3.11e2  M=0.113 μB ∫|m|=10.878 μB
SCF iter   2: F=-151071.233136 eV  dr2=8.55e1  M=0.000 μB ∫|m|=7.385 μB
SCF iter  10: F=-151120.716133 eV  dr2=1.17e-4  M=0.000 μB ∫|m|=0.208 μB
SCF iter  19: F=-151120.717539 eV  dr2=4.88e-11  M=0.000 μB ∫|m|=0.000 μB
SCF converged after 19 iterations
Magnetization: 0.0000 μB (288.0000 up, 288.0000 down)
Absolute magnetization: 0.0000 μB (∫|ρ↑−ρ↓|, with the PAW one-centre terms)
E sigma→0 (E₀):  -151120.717539 eV

Our DFT code, spin-polarised r²SCAN, polymorph S3, seeded moments: opposed 2 (some lines and columns)
Crystal: 60 atoms, lattice volume = 756.629 Å³
Starting moments: Σ|m| = 60 μB on 60 of 60 sites
SCF iter   1: F=-150910.316859 eV  dr2=3.16e2  M=0.658 μB ∫|m|=10.687 μB
SCF iter   2: F=-151085.615813 eV  dr2=6.26e1  M=0.000 μB ∫|m|=6.889 μB
SCF iter  10: F=-151120.716362 eV  dr2=1.46e-4  M=0.000 μB ∫|m|=0.186 μB
SCF iter  19: F=-151120.717539 eV  dr2=2.12e-11  M=0.000 μB ∫|m|=0.000 μB
SCF converged after 19 iterations
Magnetization: 0.0000 μB (288.0000 up, 288.0000 down)
Absolute magnetization: 0.0000 μB (∫|ρ↑−ρ↓|, with the PAW one-centre terms)
E sigma→0 (E₀):  -151120.717539 eV

Our DFT code, spin-polarised r²SCAN, polymorph S4, seeded moments: parallel (some lines and columns)
Crystal: 30 atoms, lattice volume = 378.647 Å³
Starting moments: Σ|m| = 30 μB on 30 of 30 sites
SCF iter   1: F=-75455.878769 eV  dr2=1.58e2  M=1.045 μB ∫|m|=4.414 μB
SCF iter   2: F=-75530.471806 eV  dr2=5.20e1  M=0.000 μB ∫|m|=2.765 μB
SCF iter  10: F=-75560.313149 eV  dr2=1.66e-4  M=0.000 μB ∫|m|=0.102 μB
SCF iter  19: F=-75560.312772 eV  dr2=1.51e-11  M=0.000 μB ∫|m|=0.000 μB
SCF converged after 19 iterations
Magnetization: 0.0000 μB (144.0000 up, 144.0000 down)
Absolute magnetization: 0.0000 μB (∫|ρ↑−ρ↓|, with the PAW one-centre terms)
E sigma→0 (E₀):  -75560.312772 eV

Our DFT code, spin-polarised r²SCAN, polymorph S4, seeded moments: opposed 1 (some lines and columns)
Crystal: 30 atoms, lattice volume = 378.647 Å³
Starting moments: Σ|m| = 30 μB on 30 of 30 sites
SCF iter   1: F=-75456.569039 eV  dr2=1.57e2  M=0.121 μB ∫|m|=5.646 μB
SCF iter   2: F=-75542.327900 eV  dr2=3.18e1  M=0.000 μB ∫|m|=3.802 μB
SCF iter  10: F=-75560.312106 eV  dr2=4.24e-5  M=0.000 μB ∫|m|=0.104 μB
SCF iter  18: F=-75560.312772 eV  dr2=3.21e-11  M=0.000 μB ∫|m|=0.000 μB
SCF converged after 18 iterations
Magnetization: 0.0000 μB (144.0000 up, 144.0000 down)
Absolute magnetization: 0.0000 μB (∫|ρ↑−ρ↓|, with the PAW one-centre terms)
E sigma→0 (E₀):  -75560.312772 eV

Our DFT code, spin-polarised r²SCAN, polymorph S4, seeded moments: opposed 2 (some lines and columns)
Crystal: 30 atoms, lattice volume = 378.647 Å³
Starting moments: Σ|m| = 30 μB on 30 of 30 sites
SCF iter   1: F=-75455.802817 eV  dr2=1.58e2  M=0.333 μB ∫|m|=5.546 μB
SCF iter   2: F=-75533.778040 eV  dr2=4.57e1  M=0.000 μB ∫|m|=3.728 μB
SCF iter  10: F=-75560.312112 eV  dr2=6.06e-5  M=0.000 μB ∫|m|=0.102 μB
SCF iter  19: F=-75560.312772 eV  dr2=1.93e-11  M=0.000 μB ∫|m|=0.000 μB
SCF converged after 19 iterations
Magnetization: 0.0000 μB (144.0000 up, 144.0000 down)
Absolute magnetization: 0.0000 μB (∫|ρ↑−ρ↓|, with the PAW one-centre terms)
E sigma→0 (E₀):  -75560.312772 eV

Our DFT code, spin-polarised r²SCAN, polymorph S5, seeded moments: parallel (some lines and columns)
Crystal: 60 atoms, lattice volume = 757.520 Å³
Starting moments: Σ|m| = 60 μB on 60 of 60 sites
SCF iter   1: F=-150902.213549 eV  dr2=3.24e2  M=3.333 μB ∫|m|=9.261 μB
SCF iter   2: F=-151073.158265 eV  dr2=8.44e1  M=0.000 μB ∫|m|=5.494 μB
SCF iter  10: F=-151120.627265 eV  dr2=2.57e-4  M=0.000 μB ∫|m|=0.205 μB
SCF iter  19: F=-151120.628288 eV  dr2=4.94e-11  M=0.000 μB ∫|m|=0.000 μB
SCF converged after 19 iterations
Magnetization: 0.0000 μB (288.0000 up, 288.0000 down)
Absolute magnetization: 0.0000 μB (∫|ρ↑−ρ↓|, with the PAW one-centre terms)
E sigma→0 (E₀):  -151120.628288 eV

Our DFT code, spin-polarised r²SCAN, polymorph S5, seeded moments: opposed 1 (some lines and columns)
Crystal: 60 atoms, lattice volume = 757.520 Å³
Starting moments: Σ|m| = 60 μB on 60 of 60 sites
SCF iter   1: F=-150915.044908 eV  dr2=3.10e2  M=0.189 μB ∫|m|=10.892 μB
SCF iter   2: F=-151071.692328 eV  dr2=8.46e1  M=0.000 μB ∫|m|=7.384 μB
SCF iter  10: F=-151120.626901 eV  dr2=1.20e-4  M=0.000 μB ∫|m|=0.207 μB
SCF iter  19: F=-151120.628288 eV  dr2=5.90e-11  M=0.000 μB ∫|m|=0.000 μB
SCF converged after 19 iterations
Magnetization: 0.0000 μB (288.0000 up, 288.0000 down)
Absolute magnetization: 0.0000 μB (∫|ρ↑−ρ↓|, with the PAW one-centre terms)
E sigma→0 (E₀):  -151120.628288 eV

Our DFT code, spin-polarised r²SCAN, polymorph S5, seeded moments: opposed 2 (some lines and columns)
Crystal: 60 atoms, lattice volume = 757.520 Å³
Starting moments: Σ|m| = 60 μB on 60 of 60 sites
SCF iter   1: F=-150914.071389 eV  dr2=3.11e2  M=-0.524 μB ∫|m|=10.701 μB
SCF iter   2: F=-151068.170959 eV  dr2=9.02e1  M=0.000 μB ∫|m|=7.250 μB
SCF iter  10: F=-151120.626943 eV  dr2=1.26e-4  M=0.000 μB ∫|m|=0.206 μB
SCF iter  19: F=-151120.628288 eV  dr2=5.52e-11  M=0.000 μB ∫|m|=0.000 μB
SCF converged after 19 iterations
Magnetization: 0.0000 μB (288.0000 up, 288.0000 down)
Absolute magnetization: 0.0000 μB (∫|ρ↑−ρ↓|, with the PAW one-centre terms)
E sigma→0 (E₀):  -151120.628288 eV

Our DFT code, spin-polarised r²SCAN, polymorph S6, seeded moments: parallel (some lines and columns)
Crystal: 60 atoms, lattice volume = 758.232 Å³
Starting moments: Σ|m| = 60 μB on 60 of 60 sites
SCF iter   1: F=-150901.179988 eV  dr2=3.26e2  M=3.332 μB ∫|m|=9.298 μB
SCF iter   2: F=-151069.153889 eV  dr2=9.10e1  M=0.000 μB ∫|m|=5.535 μB
SCF iter  10: F=-151120.600780 eV  dr2=2.83e-4  M=0.000 μB ∫|m|=0.204 μB
SCF iter  19: F=-151120.601808 eV  dr2=3.72e-11  M=0.000 μB ∫|m|=0.000 μB
SCF converged after 19 iterations
Magnetization: 0.0000 μB (288.0000 up, 288.0000 down)
Absolute magnetization: 0.0000 μB (∫|ρ↑−ρ↓|, with the PAW one-centre terms)
E sigma→0 (E₀):  -151120.601808 eV

Our DFT code, spin-polarised r²SCAN, polymorph S6, seeded moments: opposed 1 (some lines and columns)
Crystal: 60 atoms, lattice volume = 758.232 Å³
Starting moments: Σ|m| = 60 μB on 60 of 60 sites
SCF iter   1: F=-150913.767949 eV  dr2=3.12e2  M=0.491 μB ∫|m|=11.115 μB
SCF iter   2: F=-151068.801740 eV  dr2=8.93e1  M=0.000 μB ∫|m|=7.559 μB
SCF iter  10: F=-151120.601729 eV  dr2=1.26e-4  M=0.000 μB ∫|m|=0.219 μB
SCF iter  19: F=-151120.601808 eV  dr2=7.62e-11  M=0.000 μB ∫|m|=0.000 μB
SCF converged after 19 iterations
Magnetization: 0.0000 μB (288.0000 up, 288.0000 down)
Absolute magnetization: 0.0000 μB (∫|ρ↑−ρ↓|, with the PAW one-centre terms)
E sigma→0 (E₀):  -151120.601808 eV

Our DFT code, spin-polarised r²SCAN, polymorph S6, seeded moments: opposed 2 (some lines and columns)
Crystal: 60 atoms, lattice volume = 758.232 Å³
Starting moments: Σ|m| = 60 μB on 60 of 60 sites
SCF iter   1: F=-150909.108475 eV  dr2=3.17e2  M=-0.667 μB ∫|m|=10.706 μB
SCF iter   2: F=-151085.520618 eV  dr2=6.27e1  M=0.000 μB ∫|m|=6.868 μB
SCF iter  10: F=-151120.600566 eV  dr2=1.53e-4  M=0.000 μB ∫|m|=0.188 μB
SCF iter  19: F=-151120.601808 eV  dr2=2.40e-11  M=0.000 μB ∫|m|=0.000 μB
SCF converged after 19 iterations
Magnetization: 0.0000 μB (288.0000 up, 288.0000 down)
Absolute magnetization: 0.0000 μB (∫|ρ↑−ρ↓|, with the PAW one-centre terms)
E sigma→0 (E₀):  -151120.601808 eV

Our DFT code, spin-polarised r²SCAN, polymorph S7, seeded moments: parallel (some lines and columns)
Crystal: 60 atoms, lattice volume = 765.328 Å³
Starting moments: Σ|m| = 60 μB on 60 of 60 sites
SCF iter   1: F=-150902.143464 eV  dr2=3.24e2  M=3.359 μB ∫|m|=9.277 μB
SCF iter   2: F=-151088.279287 eV  dr2=5.97e1  M=0.000 μB ∫|m|=5.382 μB
SCF iter  10: F=-151120.637010 eV  dr2=1.33e-4  M=0.000 μB ∫|m|=0.190 μB
SCF iter  19: F=-151120.637870 eV  dr2=2.69e-11  M=0.000 μB ∫|m|=0.000 μB
SCF converged after 19 iterations
Magnetization: 0.0000 μB (288.0000 up, 288.0000 down)
Absolute magnetization: 0.0000 μB (∫|ρ↑−ρ↓|, with the PAW one-centre terms)
E sigma→0 (E₀):  -151120.637870 eV

Our DFT code, spin-polarised r²SCAN, polymorph S7, seeded moments: opposed 1 (some lines and columns)
Crystal: 60 atoms, lattice volume = 765.328 Å³
Starting moments: Σ|m| = 60 μB on 60 of 60 sites
SCF iter   1: F=-150913.864342 eV  dr2=3.11e2  M=0.217 μB ∫|m|=10.970 μB
SCF iter   2: F=-151071.368548 eV  dr2=8.52e1  M=0.000 μB ∫|m|=7.411 μB
SCF iter  10: F=-151120.636467 eV  dr2=1.21e-4  M=0.000 μB ∫|m|=0.208 μB
SCF iter  19: F=-151120.637870 eV  dr2=9.22e-11  M=0.000 μB ∫|m|=0.000 μB
SCF converged after 19 iterations
Magnetization: 0.0000 μB (288.0000 up, 288.0000 down)
Absolute magnetization: 0.0000 μB (∫|ρ↑−ρ↓|, with the PAW one-centre terms)
E sigma→0 (E₀):  -151120.637870 eV

Our DFT code, spin-polarised r²SCAN, polymorph S7, seeded moments: opposed 2 (some lines and columns)
Crystal: 60 atoms, lattice volume = 765.328 Å³
Starting moments: Σ|m| = 60 μB on 60 of 60 sites
SCF iter   1: F=-150910.769569 eV  dr2=3.15e2  M=0.247 μB ∫|m|=11.062 μB
SCF iter   2: F=-151071.434043 eV  dr2=8.52e1  M=0.000 μB ∫|m|=7.403 μB
SCF iter  10: F=-151120.636441 eV  dr2=1.37e-4  M=0.000 μB ∫|m|=0.209 μB
SCF iter  19: F=-151120.637870 eV  dr2=9.16e-11  M=0.000 μB ∫|m|=0.000 μB
SCF converged after 19 iterations
Magnetization: 0.0000 μB (288.0000 up, 288.0000 down)
Absolute magnetization: 0.0000 μB (∫|ρ↑−ρ↓|, with the PAW one-centre terms)
E sigma→0 (E₀):  -151120.637870 eV

Our DFT code, spin-polarised r²SCAN, polymorph S8, seeded moments: parallel (some lines and columns)
Crystal: 60 atoms, lattice volume = 756.128 Å³
Starting moments: Σ|m| = 60 μB on 60 of 60 sites
SCF iter   1: F=-150910.015188 eV  dr2=3.17e2  M=2.438 μB ∫|m|=8.898 μB
SCF iter   2: F=-151061.867023 eV  dr2=1.02e2  M=0.000 μB ∫|m|=5.539 μB
SCF iter  10: F=-151120.514504 eV  dr2=2.73e-4  M=0.000 μB ∫|m|=0.203 μB
SCF iter  19: F=-151120.515678 eV  dr2=3.99e-11  M=0.000 μB ∫|m|=0.000 μB
SCF converged after 19 iterations
Magnetization: 0.0000 μB (288.0000 up, 288.0000 down)
Absolute magnetization: 0.0000 μB (∫|ρ↑−ρ↓|, with the PAW one-centre terms)
E sigma→0 (E₀):  -151120.515678 eV

Our DFT code, spin-polarised r²SCAN, polymorph S8, seeded moments: opposed 1 (some lines and columns)
Crystal: 60 atoms, lattice volume = 756.128 Å³
Starting moments: Σ|m| = 60 μB on 60 of 60 sites
SCF iter   1: F=-150913.746357 eV  dr2=3.12e2  M=-0.163 μB ∫|m|=11.246 μB
SCF iter   2: F=-151067.733413 eV  dr2=9.06e1  M=0.000 μB ∫|m|=7.715 μB
SCF iter  10: F=-151120.514258 eV  dr2=1.18e-4  M=0.000 μB ∫|m|=0.212 μB
SCF iter  19: F=-151120.515678 eV  dr2=5.35e-11  M=0.000 μB ∫|m|=0.000 μB
SCF converged after 19 iterations
Magnetization: 0.0000 μB (288.0000 up, 288.0000 down)
Absolute magnetization: 0.0000 μB (∫|ρ↑−ρ↓|, with the PAW one-centre terms)
E sigma→0 (E₀):  -151120.515678 eV

Our DFT code, spin-polarised r²SCAN, polymorph S8, seeded moments: opposed 2 (some lines and columns)
Crystal: 60 atoms, lattice volume = 756.128 Å³
Starting moments: Σ|m| = 60 μB on 60 of 60 sites
SCF iter   1: F=-150913.008343 eV  dr2=3.13e2  M=-0.667 μB ∫|m|=10.918 μB
SCF iter   2: F=-151066.911839 eV  dr2=9.21e1  M=0.000 μB ∫|m|=7.349 μB
SCF iter  10: F=-151120.513963 eV  dr2=1.34e-4  M=0.000 μB ∫|m|=0.220 μB
SCF iter  19: F=-151120.515678 eV  dr2=5.06e-11  M=0.000 μB ∫|m|=0.000 μB
SCF converged after 19 iterations
Magnetization: 0.0000 μB (288.0000 up, 288.0000 down)
Absolute magnetization: 0.0000 μB (∫|ρ↑−ρ↓|, with the PAW one-centre terms)
E sigma→0 (E₀):  -151120.515678 eV
